# Local structure and the atoms' vibrations: Fe5Pd4O2F14, polymorph S8

The nominal charges in Fe5Pd4O2F14 are Fe +2, Pd +2, O -2 and F -1.

Local structure and the atoms' vibrations of polymorph S8: near contacts, from the learned potential's harmonic phonons
| Pair | Contacts in the primitive cell | Mean length (Å) | Static variance (Å²) | Thermal σ² at 20 K (Å²) | At 300 K | Range of lengths (Å) | Range of σ² at 300 K |
| --- | --- | --- | --- | --- | --- | --- | --- |
| Fe–O | 4 | 1.896 | 0.0000 | 0.0024 | 0.0032 | 1.894 to 1.899 | 0.0032 to 0.0032 |
| Pd–O | 12 | 2.009 | 0.0002 | 0.0024 | 0.0032 | 1.987 to 2.035 | 0.0029 to 0.0035 |
| Fe–F | 52 | 1.929 | 0.0007 | 0.0027 | 0.0037 | 1.874 to 1.987 | 0.0029 to 0.0051 |
| Pd–F | 4 | 1.992 | 0.0000 | 0.0023 | 0.0031 | 1.985 to 2.002 | 0.0030 to 0.0033 |

The atoms' vibrations in S8, where β is the reduced partition function ratio for a nominal isotope one unit heavier than the element's mean mass
| Element | Kinetic energy at 300 K (meV) | Mean force constant (N/m) | 1000 ln β per mass unit at 300 K | At 600 K |
| --- | --- | --- | --- | --- |
| O | 56.42 | 249 | 40.15 | 10.86 |
| F | 46.42 | 125 | 14.79 | 3.92 |
| Fe | 45.29 | 306 | 4.43 | 1.16 |
| Pd | 41.62 | 250 | 1.02 | 0.26 |

Limits and warnings
The motion is harmonic, so the peaks are symmetric. These values have no error bar of their own.
For these phonons DFT's structure of S8 was relaxed afresh in the learned potential, which changed it by 1.5% in volume and up to 0.91 Å in an atom's place. The phonons are those of the result, which can differ from the search's structure too.
The potential has no spins, so magnetic order, its heat capacity and its coupling to the lattice are left out.
For Fe in S8 41% of the rms force isn't harmonic at 600 K, so that element's motion is rough from there.
No separate long-range electric term is added to the phonons, so the splitting of longitudinal from transverse optical modes is missing at Γ and rough near it.

Wall time and hardware
The phonons, the pair distributions and the neutron spectra together, in the learned potential, for S8 (50 atoms in the cell): 118 s on one H100 and 20 CPU cores, both shared with up to five other calculations.


Relaxed in the learned potential, S8 has the same structure as S7, with no atom over 0.01 Å from its counterpart. So these values
  are that one structure's, and can't tell those polymorphs apart.